# A search for the whole electrode reaction for F1-1: Hg2Ge3Ru3Pb4F44

Its self-consistent runs, the preliminary ones and those for corrections included. Energies and band edges depend on the cutoff and k-points, and different programs and functionals share no zero
| Program | Functional | Cutoff (eV) | Cell | Å³/atom | k-points | Energy (eV) | Pressure (GPa) | Largest force (eV/Å) |
| --- | --- | --- | --- | --- | --- | --- | --- | --- |
| VASP | r2scan+rvv10 (spin) | 500 | F8Pb2 | 13.350 | 9 | −154.47649 |  | 0.0900 |
| VASP | r2scan+rvv10 | 600 | F8Pb2 | 12.942 | 6 | −154.46395 | −0.072 | 0.0076 |
| VASP | r2scan+rvv10 | 600 | F8Pb2 | 12.942 | 27 | −154.46592 | −0.017 | 0.0076 |
| VASP | r2scan+rvv10 (spin) | 500 | Ge1Hg1F6 | 13.416 | 14 | −97.39725 |  | 0.0577 |
| VASP | r2scan+rvv10 | 600 | Ge1Hg1F6 | 12.885 | 6 | −97.40398 | 0.084 | 0.0040 |
| VASP | r2scan+rvv10 | 600 | Ge1Hg1F6 | 12.885 | 40 | −97.40650 | 0.030 | 0.0044 |
| VASP | r2scan+rvv10 (spin) | 500 | Pb1Ge1F6 | 12.766 | 12 | −107.63016 |  | 0.1399 |
| VASP | r2scan+rvv10 | 600 | Pb1Ge1F6 | 12.295 | 12 | −107.66028 | −0.018 | 0.0141 |
| VASP | r2scan+rvv10 | 600 | Pb1Ge1F6 | 12.295 | 46 | −107.66035 | 0.031 | 0.0150 |
| VASP | r2scan+rvv10 (spin) | 500 | Pb1F4 | 15.492 | 12 | −77.02953 |  | 0.0614 |
| VASP | r2scan+rvv10 | 600 | Pb1F4 | 14.198 | 9 | −77.06772 | −0.017 | 0.0001 |
| VASP | r2scan+rvv10 | 600 | Pb1F4 | 14.158 | 12 | −77.06802 | −0.025 | 0.0005 |
| VASP | r2scan+rvv10 | 600 | Pb1F4 | 14.158 | 40 | −77.06816 | −0.004 | 0.0003 |
| VASP | r2scan+rvv10 (spin) | 500 | Li1F1 | 8.176 | 20 | −13.27824 |  | 0.0000 |
| VASP | r2scan+rvv10 | 600 | Li1F1 | 7.865 | 16 | −13.28396 | 0.098 | 0.0000 |
| VASP | r2scan+rvv10 | 600 | Li1F1 | 7.865 | 56 | −13.28395 | −0.220 | 0.0000 |
| VASP | r2scan+rvv10 (spin) | 500 | Ge24Ru16 | 15.207 | 6 | −734.32982 |  | 0.0881 |
| VASP | r2scan+rvv10 | 600 | Ge24Ru16 | 15.053 | 6 | −734.57246 | 0.023 | 0.0104 |
| VASP | r2scan+rvv10 | 600 | Ge24Ru16 | 15.053 | 14 | −734.53632 | 0.082 | 0.0291 |
| VASP | r2scan+rvv10 (spin) | 500 | Hg1 | 26.657 | 30 | −48.68720 |  | 0.0000 |
| VASP | r2scan+rvv10 | 600 | Hg1 | 25.034 | 75 | −48.69914 | −0.047 | 0.0000 |
| VASP | r2scan+rvv10 (spin) | 500 | Hg1 | 25.034 | 163 | −48.68258 |  | 0.0000 |
| VASP | r2scan+rvv10 | 500 | Hg1 | 25.034 | 163 | −48.68258 |  | 0.0000 |
| VASP | r2scan+rvv10 | 600 | Hg1 | 25.034 | 405 | −48.68911 | 0.168 | 0.0000 |
| VASP | r2scan+rvv10 (spin) | 500 | Pb1 | 31.203 | 10 | −55.53398 |  | 0.0000 |
| VASP | r2scan+rvv10 (spin) | 600 | Pb1 | 30.583 | 29 | −55.58910 | 0.134 | 0.0000 |
| VASP | r2scan+rvv10 (spin) | 600 | Pb1 | 30.583 | 29 | −55.58910 | 0.146 | 0.0000 |
| VASP | r2scan+rvv10 | 600 | Pb1 | 30.583 | 120 | −55.57497 | −0.130 | 0.0000 |
| VASP | r2scan+rvv10 (spin) | 500 | Ru2 | 13.512 | 24 | −49.65230 |  | 0.0000 |
| VASP | r2scan+rvv10 (spin) | 600 | Ru2 | 13.396 | 64 | −49.70862 | 0.248 | 0.0000 |
| VASP | r2scan+rvv10 (spin) | 600 | Ru2 | 13.396 | 64 | −49.70862 | 0.246 | 0.0000 |
| VASP | r2scan+rvv10 (spin) | 500 | Ru2 | 13.396 | 120 | −49.68726 |  | 0.0000 |
| VASP | r2scan+rvv10 | 500 | Ru2 | 13.396 | 120 | −49.68726 |  | 0.0000 |
| VASP | r2scan+rvv10 | 600 | Ru2 | 13.396 | 308 | −49.71347 | 0.086 | 0.0000 |
